# The study of a defect for S1: Er3Al4O4F13

Its self-consistent runs, the preliminary ones and those for corrections included. Energies and band edges depend on the cutoff and k-points, and different programs and functionals share no zero. A gap that is reported also takes in k-points off these meshes
| Program | Functional | Cutoff (eV) | Cell | Å³/atom | k-points | Energy (eV) | Band edges on its mesh (eV) | Pressure (GPa) | Largest force (eV/Å) |
| --- | --- | --- | --- | --- | --- | --- | --- | --- | --- |
| VASP | r2scan (4f in the core) | 600 | Er3Al4O4F13 | 11.108 | 23 | −287.84590 |  | 1.247 | 0.0318 |
| VASP | r2scan (4f in the core) | 600 | Er3Al4O4F13 | 11.108 | 85 | −287.84581 |  | 1.245 | 0.0321 |
| VASP | r2scan (4f in the core) | 600 | Er3Al4O4F13 | 11.108 | 85 | −287.84581 |  | 1.256 | 0.0322 |
| Our DFT code | hse06 (4f in the core) | 500 | Er3Al4O4F13 | 11.108 | 14 | −33718.99167 | 4.8452 12.6188 |  |  |
| VASP | r2scan (4f in the core) | 600 | Er3Al4O4F13 | 11.108 | 38 | −287.84579 |  | 1.247 | 0.0317 |
| VASP | r2scan (4f in the core) | 420 | Er3Al4O4F13 | 11.108 | 38 | −287.98144 |  | −4.476 | 0.0492 |
| VASP | r2scan+rvv10 (4f in the core) | 420 | Er3Al4O4F13 | 11.108 | 38 | −283.13709 |  | −5.669 | 0.0675 |
| VASP | hse06 (4f in the core) | 420 | Er3Al4O4F13 | 11.108 | 7 | −192.91026 |  |  |  |
| Our DFT code | hse06 (4f in the core) | 500 | Er3Al4O4F13 | 11.108 | 7 | −33718.99126 | 4.8576 12.6190 |  |  |
| Our DFT code | pbesol (4f in the core) | 500 | Er3Al4O4F13 | 11.108 | 23 | −39698.10802 | 5.9011 11.4396 | 1.440 | 0.2088 |
| Our DFT code | pbesol (4f in the core) | 500 | Er3Al4O4F13 | 11.108 | 85 | −39698.10800 | 5.9011 11.4396 | 1.440 | 0.2088 |
| Our DFT code | pbesol (4f in the core) | 500 | Er3Al4O4F13 | 11.108 | 85 | −39698.10800 | 5.9011 11.4396 |  |  |
| Our DFT code | pbesol (4f in the core) | 500 | Er3Al4O4F13 | 11.108 | 23 | −39698.10802 | 5.9010 11.4397 |  |  |
| VASP | r2scan+rvv10 | 420 | Al1 | 15.904 | 120 | −6.67245 |  | −0.493 | 0.0000 |
| VASP | r2scan+rvv10 (4f in the core) | 420 | Er2 | 30.907 | 95 | −67.32261 |  | −0.669 | 0.0000 |
| VASP | r2scan+rvv10 (spin) | 420 | O2 | 764.940 | 1 | −11.34130 |  | −0.025 | 1.5171 |
| VASP | r2scan+rvv10 (spin) | 500 | Al2F6 | 10.828 | 13 | −61.48663 |  |  | 0.0070 |
| VASP | r2scan+rvv10 | 600 | Al2F6 | 10.349 | 10 | −61.48807 |  | 0.080 | 0.0012 |
| VASP | r2scan+rvv10 | 600 | Al2F6 | 10.349 | 40 | −61.48835 |  | 0.126 | 0.0000 |
| VASP | r2scan+rvv10 (spin) | 500 | Al4O6 | 8.514 | 13 | −95.09788 |  |  | 0.0292 |
| VASP | r2scan+rvv10 | 600 | Al4O6 | 8.441 | 10 | −95.10422 |  | 0.030 | 0.0027 |
| VASP | r2scan+rvv10 | 600 | Al4O6 | 8.441 | 32 | −95.10554 |  | 0.064 | 0.0028 |

Its other runs
| Program | Run | Functional | Cutoff or basis | Atoms | k-mesh | Charge | Energy (eV) | Levels round the gap (eV) |
| --- | --- | --- | --- | --- | --- | --- | --- | --- |
| VASP | supercell | pbesol | 420 eV | 96 | one point |  | −660.56913 | 1.726 1.771 7.739 8.035 |
| VASP | supercell | pbesol | 420 eV | 95 | one point | +1 | −658.10405 | 1.678 1.730 6.944 7.769 |
| VASP | supercell | pbesol | 420 eV | 95 | one point | +1 | −658.19427 | 1.678 1.784 7.270 7.808 |
| VASP | supercell | pbesol | 420 eV | 95 | one point | +1 | −658.68013 | 1.626 1.865 7.467 7.929 |
| VASP | supercell | pbesol | 420 eV | 95 | one point | -1 | −646.66693 | 1.759 4.756 7.725 7.934 |
| VASP | supercell | pbesol | 420 eV | 95 | one point | -1 | −646.66733 | 1.757 4.751 7.722 7.935 |
| VASP | supercell | pbesol | 420 eV | 95 | one point | -1 | −646.66731 | 1.756 4.756 7.722 7.936 |
| VASP | supercell | pbesol | 420 eV | 95 | one point | -1 | −645.80181 | 1.917 5.708 7.715 7.926 |
| VASP | supercell | pbesol | 420 eV | 95 | one point |  | −652.10566 | 1.730 5.728 7.750 7.953; 1.649 1.732 7.012 7.825 |
| VASP | supercell | pbesol | 420 eV | 95 | one point |  | −652.17819 | 1.712 5.076 7.753 7.941; 1.636 1.716 6.540 7.803 |
| VASP | supercell | pbesol | 420 eV | 95 | one point |  | −652.17356 | 1.713 5.085 7.752 7.943; 1.635 1.717 6.543 7.801 |
| VASP | supercell | r2scan+rvv10 | 420 eV | 96 | one point |  | −1132.60480 | 1.381 1.429 8.097 8.243 |
| VASP | supercell | r2scan+rvv10 | 420 eV | 95 | one point | +1 | −1129.31252 | 1.285 1.538 7.763 8.129 |
| VASP | supercell | r2scan+rvv10 | 420 eV | 95 | one point | -1 | −1117.09550 | 1.433 4.688 8.041 8.148 |
| VASP | supercell | r2scan+rvv10 | 420 eV | 95 | one point |  | −1122.80041 | 1.372 4.837 8.069 8.152; 1.298 1.377 6.881 8.101 |
| VASP | supercell | pbesol | 420 eV | 96 | one point |  | −660.56715 | 1.732 1.778 7.739 8.025 |
| VASP | supercell | r2scan+rvv10 | 420 eV | 95 | one point |  | −1121.28197 | 1.509 1.779 7.422 8.072; 1.351 1.515 3.970 7.960 |
